# A pull to the peak of the stress for F3-1: Ru5W3O20

Its self-consistent runs, the preliminary ones and those for corrections included. Energies and band edges depend on the cutoff and k-points, and different programs and functionals share no zero
| Program | Functional | Cutoff (eV) | Cell | Å³/atom | k-points | Energy (eV) | Pressure (GPa) | Largest force (eV/Å) |
| --- | --- | --- | --- | --- | --- | --- | --- | --- |
| Our DFT code | r2scan+rvv10 (spin) | 500 | Ru5W3O20 | 10.956 | 16 | −71987.73701 | −0.348 | 0.1807 |
| Our DFT code | r2scan+rvv10 (spin) | 500 | Ru5W3O20 | 10.949 | 26 | −71987.73933 | 0.002 | 0.0074 |
| Our DFT code | r2scan+rvv10 (spin) | 500 | Ru5W3O20 | 10.949 | 64 | −71987.73916 | 0.002 | 0.0086 |
| Our DFT code | r2scan+rvv10 (spin) | 500 | Ru5W3O20 | 10.949 | 46 | −71987.73909 | 0.002 | 0.0086 |
| Our DFT code | r2scan+rvv10 (spin) | 500 | Ru5W3O20 | 10.997 | 40 | −71987.71985 | −0.713 | 0.0018 |
| Our DFT code | r2scan+rvv10 (spin) | 500 | Ru5W3O20 | 11.107 | 40 | −71987.68322 | −2.511 | 0.0018 |
| Our DFT code | r2scan+rvv10 (spin) | 500 | Ru5W3O20 | 11.107 | 40 | −71987.68564 | −2.355 | 0.0014 |
| Our DFT code | r2scan+rvv10 (spin) | 500 | Ru5W3O20 | 10.996 | 40 | −71987.70841 | −0.603 | 0.0004 |
| Our DFT code | r2scan+rvv10 (spin) | 500 | Ru5W3O20 | 10.995 | 40 | −71987.72004 | −0.675 | 0.0007 |
| Our DFT code | r2scan+rvv10 (spin) | 500 | Ru5W3O20 | 11.127 | 40 | −71987.43705 | −2.439 | 0.0014 |
| Our DFT code | r2scan+rvv10 (spin) | 500 | Ru5W3O20 | 11.140 | 40 | −71987.43732 | −2.634 | 0.0007 |
| Our DFT code | r2scan+rvv10 (spin) | 500 | Ru5W3O20 | 11.318 | 40 | −71986.58823 | −4.438 | 0.0052 |
| Our DFT code | r2scan+rvv10 (spin) | 500 | Ru5W3O20 | 11.351 | 40 | −71986.59030 | −4.870 | 0.0045 |
| Our DFT code | r2scan+rvv10 (spin) | 500 | Ru5W3O20 | 11.548 | 40 | −71985.33287 | −5.776 | 0.0070 |
| Our DFT code | r2scan+rvv10 (spin) | 500 | Ru5W3O20 | 11.601 | 40 | −71985.33806 | −6.344 | 0.0098 |
| Our DFT code | r2scan+rvv10 (spin) | 500 | Ru5W3O20 | 11.841 | 40 | −71983.89343 | −5.472 | 0.0080 |
| Our DFT code | r2scan+rvv10 (spin) | 500 | Ru5W3O20 | 11.952 | 40 | −71983.91446 | −6.064 | 0.0042 |
| Our DFT code | r2scan+rvv10 (spin) | 500 | Ru5W3O20 | 11.990 | 40 | −71983.91600 | −6.249 | 0.0071 |
| Our DFT code | r2scan+rvv10 (spin) | 500 | Ru5W3O20 | 11.477 | 40 | −71986.00336 | −5.830 | 0.0072 |
| Our DFT code | r2scan+rvv10 (spin) | 500 | Ru5W3O20 | 11.540 | 40 | −71985.67888 | −6.126 | 0.0054 |
